# Searches of neighbouring compositions: K2Tl2Ag2Sn9Au3Cl27

DFT here is VASP in r²SCAN+rVV10. “The potential” is a learned interatomic potential.

KTlSn3AuCl9, as DFT relaxed it:
P-1; a 9.176, b 10.133, c 11.246, α 88.0, β 66.7, γ 65.0
K 2i 0.674 0.565 0.117
Tl 2i 0.308 0.926 0.908
Sn 2i 0.375 0.871 0.477
Sn 2i 0.888 0.284 0.741
Sn 2i 0.071 0.235 0.302
Au 2i 0.133 0.142 0.506
Cl 2i 0.438 0.227 0.404
Cl 2i 0.362 0.471 0.165
Cl 2i 0.694 0.825 0.922
Cl 2i 0.062 0.745 0.058
Cl 2i 0.362 0.163 0.725
Cl 2i 0.083 0.510 0.719
Cl 2i 0.307 0.840 0.183
Cl 2i 0.104 0.851 0.761
Cl 2i 0.626 0.359 0.568
K has 8 Cl at 3.14–3.39 Å; Tl has 9 Cl at 3.18–3.74 Å; Sn has 3 Cl at 2.41–2.47 Å; Au has 1 Cl at 3.06 Å.

The relaxation of KTlSn3AuCl9 on the coarser k-mesh, printed by the script:
step   energy/eV  volume/Å³  force/(eV/Å)  pressure/GPa  cycles
   1  -507.37229    858.515        0.3029         0.978      15
   2  -507.36499    875.789        0.2863         0.653      12
   3  -507.44434    863.024        0.0403         0.029      17
   4  -507.44903    858.958        0.0391         0.042      17

VASP's OSZICAR for KTlSn3AuCl9, on the final 3×3×3 k-mesh:
       N       E                     dE             d eps       ncg     rms          rms(c)
DAV:   1    -0.507449520478E+03   -0.50745E+03   -0.66051E+00  8560   0.174E+01    0.418E+00
DAV:   2    -0.507438455421E+03    0.11065E-01   -0.76705E-01  9968   0.888E+00    0.422E+00
DAV:   3    -0.507446641765E+03   -0.81863E-02   -0.16664E-01 10304   0.258E+00    0.336E+00
DAV:   4    -0.507455173922E+03   -0.85322E-02   -0.50767E-02  9424   0.283E+00    0.508E-01
DAV:   5    -0.507452395301E+03    0.27786E-02   -0.34418E-02 10064   0.185E+00    0.272E-01
DAV:   6    -0.507452707797E+03   -0.31250E-03   -0.11855E-02 10272   0.657E-01    0.276E-01
DAV:   7    -0.507452600364E+03    0.10743E-03   -0.92590E-04  9952   0.262E-01    0.245E-01
DAV:   8    -0.507452161356E+03    0.43901E-03   -0.90642E-04  9520   0.189E-01    0.811E-02
DAV:   9    -0.507452168626E+03   -0.72705E-05   -0.89179E-04  9408   0.147E-01    0.592E-02
DAV:  10    -0.507452141942E+03    0.26684E-04   -0.51238E-05  5976   0.791E-02    0.459E-02
DAV:  11    -0.507452118460E+03    0.23482E-04   -0.19716E-05  4368   0.462E-02    0.294E-02
DAV:  12    -0.507452087575E+03    0.30885E-04   -0.15086E-04  7064   0.632E-02    0.152E-02
DAV:  13    -0.507452094164E+03   -0.65889E-05   -0.88339E-06  3920   0.542E-02
   1 F= -.50745209E+03 E0= -.50745209E+03  d E =-.307589E-59

K2Sn3AuCl9, as DFT relaxed it:
P1; a 9.238, b 10.758, c 11.190, α 65.2, β 83.7, γ 65.8
K 0.500 0.813 0.309
K 0.845 0.113 0.082
K 0.353 0.285 0.771
K 0.314 0.682 0.947
Sn 0.086 0.575 0.388
Sn 0.114 0.303 0.167
Sn 0.176 0.061 0.597
Sn 0.772 0.523 0.701
Sn 0.743 0.794 0.919
Sn 0.672 0.039 0.484
Au 0.118 0.319 0.395
Au 0.738 0.782 0.689
Cl 0.006 0.947 0.733
Cl 0.847 0.806 0.317
Cl 0.865 0.414 0.036
Cl 0.521 0.118 0.279
Cl 0.648 0.029 0.946
Cl 0.581 0.430 0.835
Cl 0.877 0.121 0.373
Cl 0.130 0.603 0.584
Cl 0.263 0.401 0.985
Cl 0.351 0.987 0.789
Cl 0.579 0.700 0.089
Cl 0.724 0.493 0.508
Cl 0.264 0.680 0.254
Cl 0.198 0.071 0.137
Cl 0.357 0.835 0.569
Cl 0.998 0.283 0.784
Cl 0.982 0.687 0.064
Cl 0.499 0.266 0.510
K has 7 or 8 Cl at 3.04–3.52 Å; Sn has 3 Cl at 2.41–2.47 Å; Au has 8 Cl at 3.62–4.33 Å (uncounted ones from 4.39); Sn–Au contacts of 2.61 Å.

The relaxation of K2Sn3AuCl9 on the coarser k-mesh, printed by the script:
step   energy/eV  volume/Å³  force/(eV/Å)  pressure/GPa  cycles
   1   -422.4557     913.06        0.2873         0.871      11
   2  -422.45159     931.44        0.2797         0.599      16
   3  -422.52504    914.683        0.0418         0.125      20
   4  -422.52773    914.398        0.0425          0.05      15
   5  -422.52954    915.306        0.0342         0.079      13
   6  -422.52991    918.321        0.0172         0.015      20

VASP's OSZICAR for K2Sn3AuCl9, on the final 3×3×3 k-mesh:
       N       E                     dE             d eps       ncg     rms          rms(c)
DAV:   1    -0.422519337031E+03   -0.42252E+03   -0.79049E+00  9088   0.170E+01    0.845E+00
DAV:   2    -0.422516901117E+03    0.24359E-02   -0.82066E-01  9912   0.893E+00    0.447E+00
DAV:   3    -0.422529534897E+03   -0.12634E-01   -0.24040E-01  9960   0.290E+00    0.883E-01
DAV:   4    -0.422531733901E+03   -0.21990E-02   -0.27969E-02  9936   0.156E+00    0.440E-01
DAV:   5    -0.422531620906E+03    0.11300E-03   -0.65230E-03  9968   0.563E-01    0.240E-01
DAV:   6    -0.422531181860E+03    0.43905E-03   -0.13605E-03  9840   0.403E-01    0.101E-01
DAV:   7    -0.422531081477E+03    0.10038E-03   -0.55769E-04  8800   0.154E-01    0.445E-02
DAV:   8    -0.422530951048E+03    0.13043E-03   -0.74849E-05  6064   0.130E-01    0.233E-02
DAV:   9    -0.422530961112E+03   -0.10064E-04   -0.76602E-05  6080   0.645E-02    0.142E-02
DAV:  10    -0.422530942807E+03    0.18305E-04   -0.90126E-06  3968   0.511E-02    0.601E-03
DAV:  11    -0.422530961015E+03   -0.18207E-04   -0.49251E-06  3920   0.380E-02    0.479E-03
DAV:  12    -0.422530953558E+03    0.74562E-05   -0.43937E-06  3704   0.326E-02
   1 F= -.42253095E+03 E0= -.42253095E+03  d E =-.688180E-15

Ag2Sn3AuCl9, as DFT relaxed it:
P-1; a 9.391, b 9.660, c 10.930, α 101.1, β 110.8, γ 110.3
Ag 2i 0.696 0.361 0.435
Ag 2i 0.114 0.201 0.167
Sn 2i 0.756 0.805 0.440
Sn 2i 0.557 0.799 0.990
Sn 2i 0.222 0.700 0.224
Au 2i 0.507 0.775 0.207
Cl 2i 0.122 0.380 0.580
Cl 2i 0.656 0.170 0.196
Cl 2i 0.902 0.541 0.730
Cl 2i 0.208 0.010 0.035
Cl 2i 0.992 0.017 0.337
Cl 2i 0.716 0.135 0.546
Cl 2i 0.947 0.675 0.081
Cl 2i 0.612 0.705 0.582
Cl 2i 0.551 0.575 0.841
Ag has 5 or 6 Cl at 2.58–3.12 Å (uncounted ones from 3.18); Sn has 3 Cl at 2.39–2.52 Å; Au has 2 Cl at 3.14–3.63 Å; Sn–Au contacts of 2.61 Å.

The relaxation of Ag2Sn3AuCl9 on the coarser k-mesh, printed by the script:
step   energy/eV  volume/Å³  force/(eV/Å)  pressure/GPa  cycles
   1  -450.53504    808.201        0.3104         0.889      12
   2   -450.5212    824.465        0.2939         0.544      15
   3  -450.60756    808.907        0.0326         0.112      29
   4  -450.60879     811.71        0.0307        -0.023      24
   5  -450.61239    810.829        0.0399         0.027      19
   6  -450.60723    807.096        0.0841         0.154      22
   7  -450.61361    809.138        0.0403          0.37      15
   8   -450.6071    813.358        0.0638        -0.028      15
   9  -450.61342     811.24        0.0729         0.021      19
  10  -450.59753    811.885        0.0771        -0.009      16
  11  -450.61231     811.07        0.0297        -0.003      16

VASP's OSZICAR for Ag2Sn3AuCl9, on the final 3×3×3 k-mesh:
       N       E                     dE             d eps       ncg     rms          rms(c)
DAV:   1    -0.450534399009E+03   -0.45053E+03   -0.69994E+00  9008   0.147E+01    0.511E+00
DAV:   2    -0.450591573243E+03   -0.57174E-01   -0.72544E-01 11088   0.715E+00    0.417E+00
DAV:   3    -0.450616444702E+03   -0.24871E-01   -0.21221E-01 10960   0.473E+00    0.551E-01
DAV:   4    -0.450614846973E+03    0.15977E-02   -0.66768E-02 10896   0.264E+00    0.309E-01
DAV:   5    -0.450614807177E+03    0.39796E-04   -0.12236E-02 10704   0.102E+00    0.246E-01
DAV:   6    -0.450614950314E+03   -0.14314E-03   -0.32448E-03 10640   0.616E-01    0.179E-01
DAV:   7    -0.450614261795E+03    0.68852E-03   -0.12560E-03 10680   0.362E-01    0.372E-02
DAV:   8    -0.450614348447E+03   -0.86652E-04   -0.48956E-04  9352   0.147E-01    0.293E-02
DAV:   9    -0.450614331476E+03    0.16971E-04   -0.27087E-05  4896   0.714E-02    0.221E-02
DAV:  10    -0.450614303085E+03    0.28391E-04   -0.13954E-05  4432   0.786E-02    0.667E-03
DAV:  11    -0.450614299617E+03    0.34680E-05   -0.23883E-05  4584   0.545E-02
   1 F= -.45061430E+03 E0= -.45061430E+03  d E =-.783952E-44

KAgSn3AuCl9, as DFT relaxed it:
P1; a 6.054, b 11.377, c 12.981, α 98.2, β 103.3, γ 91.4
K 0.796 0.957 0.110
K 0.051 0.618 0.535
Ag 0.223 0.941 0.822
Ag 0.299 0.323 0.271
Sn 0.446 0.946 0.576
Sn 0.117 0.663 0.955
Sn 0.216 0.262 0.952
Sn 0.878 0.167 0.431
Sn 0.541 0.353 0.683
Sn 0.679 0.567 0.186
Au 0.354 0.485 0.020
Au 0.626 0.156 0.572
Cl 0.727 0.404 0.872
Cl 0.636 0.495 0.351
Cl 0.254 0.869 0.039
Cl 0.591 0.870 0.742
Cl 0.644 0.180 0.253
Cl 0.071 0.193 0.098
Cl 0.049 0.918 0.588
Cl 0.759 0.771 0.266
Cl 0.079 0.527 0.211
Cl 0.165 0.381 0.715
Cl 0.429 0.764 0.456
Cl 0.096 0.714 0.778
Cl 0.961 0.127 0.812
Cl 0.128 0.037 0.353
Cl 0.586 0.545 0.631
Cl 0.733 0.709 0.968
Cl 0.511 0.119 0.946
Cl 0.145 0.342 0.441
K has 7 or 8 Cl at 3.12–3.47 Å; Ag has 5 or 6 Cl at 2.58–3.01 Å; Sn has 3 Cl at 2.39–2.50 Å; Au has 5 Cl at 3.27–4.01 Å (uncounted ones from 4.06); Sn–Au contacts of 2.60–2.61 Å.

The relaxation of KAgSn3AuCl9 on the coarser k-mesh, printed by the script:
step   energy/eV  volume/Å³  force/(eV/Å)  pressure/GPa  cycles
   1   -436.4556    858.968        0.3062         0.885      14
   2   -436.4434    876.251        0.3009         0.579      16
   3  -436.52781    857.616        0.0484         0.119      33
   4  -436.53289    861.328        0.0501        -0.017      24
   5  -436.53794    859.631        0.0178         0.073      17

VASP's OSZICAR for KAgSn3AuCl9, on the final 4×2×2 k-mesh:
       N       E                     dE             d eps       ncg     rms          rms(c)
DAV:   1    -0.436565244641E+03   -0.43657E+03   -0.66655E+00  8008   0.169E+01    0.433E+00
DAV:   2    -0.436594876932E+03   -0.29632E-01   -0.10486E+00  9024   0.973E+00    0.407E+00
DAV:   3    -0.436591463538E+03    0.34134E-02   -0.13591E-01  9008   0.345E+00    0.305E+00
DAV:   4    -0.436588254457E+03    0.32091E-02   -0.60772E-02  8928   0.292E+00    0.392E-01
DAV:   5    -0.436592275989E+03   -0.40215E-02   -0.58690E-02  8912   0.164E+00    0.372E-01
DAV:   6    -0.436592021753E+03    0.25424E-03   -0.70199E-03  9000   0.740E-01    0.343E-01
DAV:   7    -0.436591654022E+03    0.36773E-03   -0.72219E-04  8808   0.354E-01    0.282E-01
DAV:   8    -0.436590866733E+03    0.78729E-03   -0.42757E-03  8552   0.563E-01    0.114E-01
DAV:   9    -0.436590897986E+03   -0.31253E-04   -0.14832E-03  8136   0.285E-01    0.767E-02
DAV:  10    -0.436590881694E+03    0.16292E-04   -0.14030E-04  6992   0.110E-01    0.570E-02
DAV:  11    -0.436590792252E+03    0.89442E-04   -0.31665E-05  4200   0.112E-01    0.164E-02
DAV:  12    -0.436590752895E+03    0.39357E-04   -0.23218E-04  6936   0.109E-01    0.249E-02
DAV:  13    -0.436590755167E+03   -0.22719E-05   -0.43450E-05  4296   0.900E-02
   1 F= -.43659076E+03 E0= -.43659076E+03  d E =-.191019E-60

K2SnCl6, as DFT relaxed it:
Fm-3m; a 9.876, b 9.876, c 9.876, α 90.0, β 90.0, γ 90.0
K 8c 0.250 0.250 0.750
Sn 4a 0.000 0.000 0.000
Cl 24e 0.753 0.000 0.000
K has 12 Cl at 3.49 Å; Sn has 6 Cl at 2.44 Å.

The relaxation of K2SnCl6 on the coarser k-mesh, printed by the script:
step  energy/eV  volume/Å³  force/(eV/Å)  pressure/GPa  cycles
   1  -90.99026    250.026        0.0108        -0.587      11
   2  -91.00461    245.059        0.0084         -0.25      10
   3  -91.00812    240.799        0.0018         0.104      10

VASP's OSZICAR for K2SnCl6, on the final 4×4×4 k-mesh:
       N       E                     dE             d eps       ncg     rms          rms(c)
DAV:   1    -0.910114807155E+02   -0.91011E+02   -0.15075E+00  1192   0.122E+01    0.232E+00
DAV:   2    -0.910065681204E+02    0.49126E-02   -0.12363E-01  1432   0.451E+00    0.168E+00
DAV:   3    -0.910099575844E+02   -0.33895E-02   -0.32052E-02  1444   0.247E+00    0.485E-01
DAV:   4    -0.910100287410E+02   -0.71157E-04   -0.38634E-03  1384   0.700E-01    0.345E-01
DAV:   5    -0.910099301993E+02    0.98542E-04   -0.64885E-04  1344   0.159E-01    0.142E-01
DAV:   6    -0.910099514046E+02   -0.21205E-04   -0.11020E-04  1400   0.115E-01    0.520E-02
DAV:   7    -0.910099330472E+02    0.18357E-04   -0.15797E-05  1056   0.407E-02    0.165E-02
DAV:   8    -0.910099356740E+02   -0.26268E-05   -0.20084E-06   840   0.145E-02
   1 F= -.91009936E+02 E0= -.91009936E+02  d E =-.135859E-21

Ag2SnCl6, as DFT relaxed it:
Pnnm; a 6.042, b 6.665, c 11.142, α 90.0, β 90.0, γ 90.0
Ag 4e 0.000 0.000 0.675
Sn 2d 0.000 0.500 0.500
Cl 4g 0.244 0.794 0.500
Cl 8h 0.230 0.339 0.656
Ag has 6 Cl at 2.66–2.80 Å; Sn has 6 Cl at 2.45–2.47 Å.

The relaxation of Ag2SnCl6 on the coarser k-mesh, printed by the script:
step   energy/eV  volume/Å³  force/(eV/Å)  pressure/GPa  cycles
   1  -209.83285    480.469        0.0767        -1.187      10
   2  -209.90391    470.898        0.0821        -0.782      12
   3  -209.95763    462.079         0.071        -0.483      11
   4  -209.98655    450.845        0.0216        -0.054      13
   5  -209.98611    448.159         0.028         0.101      11
   6  -209.98847    448.674        0.0137         0.057      12

VASP's OSZICAR for Ag2SnCl6, on the final 4×4×2 k-mesh:
       N       E                     dE             d eps       ncg     rms          rms(c)
DAV:   1    -0.210211543525E+03   -0.21021E+03   -0.66624E+00  8064   0.242E+01    0.408E+00
DAV:   2    -0.209972712992E+03    0.23883E+00   -0.11134E+00  7888   0.171E+01    0.235E+00
DAV:   3    -0.209992590983E+03   -0.19878E-01   -0.47542E-01  8432   0.539E+00    0.132E+00
DAV:   4    -0.209989896584E+03    0.26944E-02   -0.79436E-02  8032   0.329E+00    0.708E-01
DAV:   5    -0.209989925855E+03   -0.29271E-04   -0.68170E-03  8312   0.137E+00    0.104E-01
DAV:   6    -0.209989769336E+03    0.15652E-03   -0.10334E-03  7832   0.477E-01    0.980E-02
DAV:   7    -0.209989751461E+03    0.17874E-04   -0.18329E-04  7608   0.798E-02    0.604E-02
DAV:   8    -0.209989718823E+03    0.32638E-04   -0.17942E-05  4392   0.795E-02    0.261E-02
DAV:   9    -0.209989717948E+03    0.87486E-06   -0.15970E-05  3736   0.423E-02
   1 F= -.20998972E+03 E0= -.20998972E+03  d E =-.149533E-46

AgCl, as DFT relaxed it:
Fm-3m; a 5.501, b 5.501, c 5.501, α 90.0, β 90.0, γ 90.0
Ag 4a 0.000 0.000 0.000
Cl 4b 0.500 0.000 0.000
Ag has 6 Cl at 2.75 Å.

The relaxation of AgCl on the coarser k-mesh, printed by the script:
step  energy/eV  volume/Å³  force/(eV/Å)  pressure/GPa  cycles
   1  -25.82283     42.888             0        -1.427       8
   2  -25.82828     42.036             0        -0.418      12
   3   -25.8289     41.612             0         0.152      11

VASP's OSZICAR for AgCl, on the final 7×7×7 k-mesh:
       N       E                     dE             d eps       ncg     rms          rms(c)
DAV:   1    -0.258388770981E+02   -0.25839E+02   -0.69300E-01  1616   0.733E+00    0.960E-01
DAV:   2    -0.258319065239E+02    0.69706E-02   -0.34863E-02  1920   0.233E+00    0.648E-01
DAV:   3    -0.258307514346E+02    0.11551E-02   -0.31037E-03  1952   0.574E-01    0.261E-01
DAV:   4    -0.258305818717E+02    0.16956E-03   -0.91029E-04  1888   0.461E-01    0.364E-02
DAV:   5    -0.258305673550E+02    0.14517E-04   -0.91339E-05  1968   0.148E-01    0.170E-02
DAV:   6    -0.258305715452E+02   -0.41901E-05   -0.65612E-06  1952   0.157E-02    0.820E-03
DAV:   7    -0.258305732684E+02   -0.17232E-05   -0.80796E-07  1744   0.570E-03    0.143E-03
DAV:   8    -0.258305732794E+02   -0.10985E-07   -0.10670E-07  1184   0.411E-03
   1 F= -.25830573E+02 E0= -.25830573E+02  d E =-.128356E-15

The lowest states of the two searches for K2TlAgSn6Au2Cl18, in the potential:
group  atoms  Å³/atom  meV/atom
P1        60    28.87       0.0
P1        60    28.96       0.6
P1        60    28.95       1.0
P1        60    29.23       1.2
P1        60    28.98       1.4
P1        60    29.17       3.0
P1        60    29.23       9.6
P1        60    29.11      10.2
P1        60    28.78      10.2
P1        60    28.94      11.7
P1        60    29.08      11.8
P1        60    29.01      11.8

The lowest of them:
P1; a 10.473, b 11.474, c 14.729, α 87.9, β 78.5, γ 87.9
K 0.467 0.918 0.244
K 0.074 0.055 0.499
K 0.966 0.418 0.744
K 0.573 0.555 0.000
Tl 0.569 0.942 0.644
Tl 0.068 0.443 0.144
Ag 0.526 0.199 0.910
Ag 0.025 0.700 0.410
Sn 0.706 0.250 0.390
Sn 0.072 0.990 0.219
Sn 0.665 0.609 0.424
Sn 0.279 0.710 0.571
Sn 0.916 0.972 0.778
Sn 0.339 0.319 0.532
Sn 0.206 0.750 0.890
Sn 0.571 0.490 0.719
Sn 0.166 0.108 0.924
Sn 0.779 0.211 0.071
Sn 0.415 0.472 0.278
Sn 0.838 0.820 0.032
Au 0.456 0.551 0.583
Au 0.530 0.422 0.422
Au 0.956 0.052 0.083
Au 0.030 0.922 0.922
Cl 0.862 0.603 0.308
Cl 0.255 0.817 0.430
Cl 0.947 0.913 0.364
Cl 0.782 0.639 0.544
Cl 0.223 0.879 0.663
Cl 0.221 0.095 0.289
Cl 0.598 0.809 0.417
Cl 0.267 0.342 0.693
Cl 0.433 0.766 0.821
Cl 0.375 0.112 0.527
Cl 0.665 0.099 0.293
Cl 0.885 0.881 0.640
Cl 0.132 0.323 0.491
Cl 0.751 0.122 0.514
Cl 0.008 0.148 0.701
Cl 0.688 0.041 0.807
Cl 0.575 0.121 0.078
Cl 0.214 0.824 0.187
Cl 0.362 0.103 0.807
Cl 0.755 0.318 0.930
Cl 0.447 0.413 0.865
Cl 0.283 0.138 0.043
Cl 0.723 0.379 0.163
Cl 0.720 0.595 0.789
Cl 0.099 0.309 0.917
Cl 0.768 0.842 0.192
Cl 0.933 0.266 0.321
Cl 0.874 0.613 0.027
Cl 0.164 0.599 0.793
Cl 0.385 0.381 0.140
Cl 0.631 0.824 0.991
Cl 0.250 0.622 0.014
Cl 0.508 0.648 0.201
Cl 0.188 0.542 0.307
Cl 0.074 0.620 0.578
Cl 0.713 0.324 0.687
K has 8 or 9 Cl at 3.13–3.64 Å; Tl has 8 Cl at 3.17–3.69 Å; Ag has 6 Cl at 2.66–2.97 Å; Sn has 3 Cl at 2.35–2.44 Å; Au has 0 or 4 Cl at 3.33–3.93 Å (uncounted ones from 3.98); Sn–Au contacts of 2.58–2.60 Å.

The lowest states of the two searches for KTlSn3AuCl9, in the potential:
group  atoms  Å³/atom  meV/atom
P-1       30    28.62       0.0
P1        30    28.57       0.5
P1        30    28.61       0.6
P-1       30    28.57       0.8
P1        30    28.35       9.0
P1        30    28.35       9.5
P1        30    27.52      28.9
P1        30    27.47      29.6
P1        30    27.42      29.8
P1        30    28.36      29.8
P1        30    27.55      29.8
P1        30    27.68      29.9

The lowest of them:
P-1; a 9.239, b 10.161, c 11.170, α 87.8, β 66.5, γ 64.7
K 2i 0.673 0.558 0.120
Tl 2i 0.303 0.935 0.908
Sn 2i 0.378 0.873 0.474
Sn 2i 0.887 0.277 0.740
Sn 2i 0.072 0.234 0.302
Au 2i 0.133 0.139 0.505
Cl 2i 0.448 0.220 0.401
Cl 2i 0.352 0.478 0.170
Cl 2i 0.692 0.824 0.919
Cl 2i 0.064 0.749 0.060
Cl 2i 0.360 0.171 0.726
Cl 2i 0.083 0.515 0.719
Cl 2i 0.312 0.837 0.181
Cl 2i 0.093 0.855 0.765
Cl 2i 0.628 0.353 0.565
K has 8 Cl at 3.14–3.46 Å; Tl has 8 Cl at 3.16–3.42 Å; Sn has 3 Cl at 2.38–2.44 Å; Au has 1 Cl at 3.13 Å; Sn–Au contacts of 2.61 Å.

The lowest states of the two searches for KAgSn3AuCl9, in the potential:
group  atoms  Å³/atom  meV/atom
P1        30    28.63       0.0
P1        30    28.72       2.9
P1        30    28.80       5.1
P1        60    28.57       5.3
P1        30    28.46       5.6
P1        30    29.12       6.2
P1        60    26.11      15.1
P1        60    25.89      15.2
P1        30    25.75      15.2
P1        30    25.74      15.3
P1        30    26.08      15.6
P1        30    26.43      15.6

The lowest of them:
P1; a 5.986, b 11.360, c 13.129, α 98.7, β 102.8, γ 91.4
K 0.802 0.956 0.114
K 0.044 0.618 0.537
Ag 0.221 0.941 0.824
Ag 0.290 0.326 0.270
Sn 0.456 0.947 0.582
Sn 0.119 0.662 0.952
Sn 0.226 0.263 0.956
Sn 0.873 0.167 0.430
Sn 0.538 0.352 0.680
Sn 0.671 0.568 0.184
Au 0.352 0.486 0.019
Au 0.626 0.156 0.571
Cl 0.719 0.406 0.864
Cl 0.633 0.496 0.346
Cl 0.258 0.867 0.034
Cl 0.593 0.873 0.745
Cl 0.644 0.178 0.255
Cl 0.081 0.191 0.097
Cl 0.057 0.920 0.592
Cl 0.744 0.771 0.264
Cl 0.071 0.531 0.205
Cl 0.159 0.379 0.709
Cl 0.445 0.764 0.467
Cl 0.093 0.711 0.778
Cl 0.972 0.131 0.817
Cl 0.126 0.036 0.357
Cl 0.581 0.541 0.627
Cl 0.738 0.708 0.968
Cl 0.520 0.122 0.952
Cl 0.137 0.340 0.439
K has 7 or 8 Cl at 3.13–3.40 Å; Ag has 5 or 6 Cl at 2.57–2.97 Å; Sn has 3 Cl at 2.37–2.47 Å; Au has 4 or 5 Cl at 3.25–3.94 Å (uncounted ones from 3.96); Sn–Au contacts of 2.58–2.61 Å.

The lowest states of the two searches for TlAgSn3AuCl9, in the potential:
group  atoms  Å³/atom  meV/atom
P1        30    27.56       0.0
P1        30    26.08       1.6
P1        30    27.67       2.8
P1        30    27.48       3.4
P1        30    28.23       4.1
P1        30    26.88       4.2
P1        30    27.44       5.2
P1        30    27.52       6.0
P1        15    27.57       6.6
P1        30    27.52       6.6
P1        30    27.52       6.8
P1        30    27.58       7.1

The lowest of them:
P1; a 9.501, b 9.968, c 10.252, α 102.4, β 113.6, γ 101.0
Tl 0.571 0.667 0.376
Tl 0.494 0.426 0.784
Ag 0.172 0.723 0.410
Ag 0.171 0.662 0.022
Sn 0.919 0.305 0.633
Sn 0.920 0.989 0.808
Sn 0.437 0.191 0.229
Sn 0.983 0.299 0.233
Sn 0.518 0.966 0.833
Sn 0.833 0.845 0.152
Au 0.133 0.071 0.118
Au 0.823 0.041 0.016
Cl 0.945 0.857 0.410
Cl 0.318 0.922 0.914
Cl 0.909 0.748 0.707
Cl 0.306 0.842 0.275
Cl 0.427 0.723 0.655
Cl 0.204 0.458 0.223
Cl 0.652 0.091 0.275
Cl 0.110 0.144 0.761
Cl 0.560 0.707 0.076
Cl 0.571 0.372 0.477
Cl 0.842 0.326 0.839
Cl 0.935 0.496 0.375
Cl 0.152 0.254 0.460
Cl 0.882 0.631 0.047
Cl 0.700 0.984 0.583
Cl 0.515 0.341 0.100
Cl 0.179 0.516 0.800
Cl 0.393 0.075 0.655
Tl has 9 Cl at 3.10–3.62 Å; Ag has 3 or 4 Cl at 2.46–2.82 Å; Sn has 3 Cl at 2.35–2.78 Å; Au has 5 or 9 Cl at 3.38–4.33 Å (uncounted ones from 4.13); Sn–Au contacts of 2.55–2.58 Å.

The lowest states of the two searches for K2Sn3AuCl9, in the potential:
group  atoms  Å³/atom  meV/atom
P1        30    30.43       0.0
P1        30    28.98       2.7
P1        30    30.51       3.9
P1        30    29.17       4.9
P1        30    28.96       5.6
P-1       30    29.61       5.8
Cc        30    30.52       6.9
P1        30    29.31       8.0
P1        60    30.05       8.2
P1        30    30.02       8.3
P1        30    29.21       8.4
P1        60    30.27       8.5

The lowest of them:
P1; a 9.206, b 10.696, c 11.242, α 65.3, β 83.3, γ 65.5
K 0.496 0.806 0.313
K 0.843 0.111 0.086
K 0.355 0.290 0.768
K 0.314 0.683 0.945
Sn 0.087 0.572 0.385
Sn 0.113 0.301 0.168
Sn 0.178 0.061 0.595
Sn 0.772 0.524 0.703
Sn 0.743 0.798 0.917
Sn 0.672 0.038 0.486
Au 0.119 0.316 0.393
Au 0.738 0.783 0.690
Cl 0.004 0.954 0.730
Cl 0.847 0.800 0.316
Cl 0.867 0.413 0.039
Cl 0.520 0.110 0.289
Cl 0.651 0.034 0.940
Cl 0.584 0.431 0.838
Cl 0.876 0.117 0.373
Cl 0.132 0.604 0.575
Cl 0.268 0.394 0.992
Cl 0.349 0.992 0.782
Cl 0.577 0.709 0.083
Cl 0.722 0.491 0.516
Cl 0.261 0.682 0.249
Cl 0.196 0.069 0.140
Cl 0.354 0.831 0.574
Cl 0.999 0.288 0.784
Cl 0.980 0.690 0.058
Cl 0.503 0.268 0.508
K has 7 or 8 Cl at 3.05–3.59 Å; Sn has 3 Cl at 2.38–2.44 Å; Au has 11 or 12 Cl at 3.65–4.39 Å (uncounted ones from 4.44); Sn–Au contacts of 2.59–2.61 Å.

The lowest states of the two searches for Tl2Sn3AuCl9, in the potential:
group  atoms  Å³/atom  meV/atom
C2/m      60    29.06       0.0
P1        60    29.20       8.5
P1        60    29.02      10.4
P1        60    29.26      10.6
P-1       60    29.09      11.1
P1        60    29.32      16.0
P1        60    29.21      16.7
P1        60    29.19      20.7
P1        30    29.30      22.2
P1        60    29.45      22.3
P1        60    29.60      23.0
P1        60    29.22      23.3

The lowest of them:
P-1; a 9.334, b 10.803, c 10.811, α 119.6, β 101.4, γ 101.4
Tl 2i 0.000 0.666 0.835
Tl 2i 0.500 0.230 0.271
Sn 2i 0.188 0.083 0.816
Sn 2i 0.268 0.863 0.363
Sn 2i 0.187 0.315 0.581
Au 2i 0.217 0.080 0.580
Cl 2i 0.593 0.291 0.606
Cl 2i 0.298 0.950 0.912
Cl 2i 0.406 0.893 0.208
Cl 2i 0.065 0.677 0.513
Cl 2i 0.064 0.012 0.176
Cl 2i 0.038 0.662 0.163
Cl 2i 0.291 0.561 0.815
Cl 2i 0.707 0.683 0.939
Cl 2i 0.703 0.588 0.552
Tl has 8 or 10 Cl at 3.15–3.70 Å; Sn has 3 Cl at 2.39–2.42 Å; Au has 10 Cl at 3.66–4.37 Å (uncounted ones from 4.42); Sn–Au contacts of 2.59–2.60 Å.

The lowest states of the two searches for Ag2Sn3AuCl9, in the potential:
group  atoms  Å³/atom  meV/atom
P-1       30    26.94       0.0
P1        30    25.06       6.4
P1        30    25.02       6.6
P1        30    25.39       6.6
P1        30    25.43       7.7
P1        30    25.58       7.7
P1        30    25.48       8.0
P1        30    24.91       8.2
P1        30    27.04       8.6
P-1       30    24.98       9.3
P-1       30    25.17       9.5
P-1       60    25.01      10.0

The lowest of them:
P-1; a 9.291, b 9.684, c 10.917, α 100.9, β 111.0, γ 109.7
Ag 2i 0.695 0.358 0.433
Ag 2i 0.109 0.203 0.167
Sn 2i 0.756 0.800 0.442
Sn 2i 0.556 0.796 0.991
Sn 2i 0.228 0.708 0.228
Au 2i 0.512 0.778 0.209
Cl 2i 0.121 0.382 0.576
Cl 2i 0.655 0.171 0.192
Cl 2i 0.902 0.532 0.733
Cl 2i 0.211 0.018 0.034
Cl 2i 0.995 0.024 0.340
Cl 2i 0.716 0.135 0.544
Cl 2i 0.958 0.694 0.088
Cl 2i 0.615 0.701 0.583
Cl 2i 0.550 0.576 0.843
Ag has 5 or 6 Cl at 2.57–3.06 Å; Sn has 3 Cl at 2.37–2.49 Å; Au has 2 Cl at 3.17–3.65 Å; Sn–Au contacts of 2.59 Å.
